# Excerpts of the magnetic runs: FeCuNiO3 (part 1 of 3)

The nominal charges in FeCuNiO3 are Fe +2, Cu +2, Ni +2 and O -2.

Starting structure, polymorph F2 (state F2-1), as r²SCAN+rVV10 relaxed it
atoms  volume (Å³ an atom)
12     10.491

Our DFT code, linear response in r²SCAN+U, polymorph F2, in a first state, with U in = Cu 4.0 eV, Fe 4.0 eV, Ni 4.0 eV, cell repeated 3×2×1
Crystal: 72 atoms, lattice volume = 755.373 Å³
Fe (atom 6 and its equivalents): n₀ = 5.7360, χ₀ = -0.1947 eV⁻¹, χ = -0.1084 eV⁻¹, U = 4.073 eV
Ni (atom 8 and its equivalents): n₀ = 8.2411, χ₀ = -0.0681 eV⁻¹, χ = -0.0518 eV⁻¹, U = 4.631 eV
Cu (atom 10 and its equivalents): n₀ = 9.7214, χ₀ = -0.0783 eV⁻¹, χ = -0.0469 eV⁻¹, U = 8.480 eV

Our DFT code, linear response in r²SCAN+U, polymorph F2, in the lowest state of an earlier search, with U in = Cu 8.48 eV, Fe 4.07 eV, Ni 4.63 eV, cell repeated 3×2×1
Crystal: 72 atoms, lattice volume = 755.373 Å³
Fe (atom 6 and its equivalents): n₀ = 5.7263, χ₀ = -0.1836 eV⁻¹, χ = -0.1061 eV⁻¹, U = 3.974 eV
Ni (atom 8 and its equivalents): n₀ = 8.2277, χ₀ = -0.0619 eV⁻¹, χ = -0.0482 eV⁻¹, U = 4.562 eV
Cu (atom 10 and its equivalents): n₀ = 9.7984, χ₀ = -0.0466 eV⁻¹, χ = -0.0319 eV⁻¹, U = 9.827 eV

Our DFT code, linear response in r²SCAN+U, polymorph F2, in the lowest state of the search below, with U in = Cu 9.83 eV, Fe 3.97 eV, Ni 4.56 eV, cell repeated 3×2×1
Crystal: 72 atoms, lattice volume = 755.373 Å³
Fe (atom 6 and its equivalents): n₀ = 5.7280, χ₀ = -0.1831 eV⁻¹, χ = -0.1060 eV⁻¹, U = 3.964 eV
Ni (atom 8 and its equivalents): n₀ = 8.2286, χ₀ = -0.0623 eV⁻¹, χ = -0.0485 eV⁻¹, U = 4.569 eV
Cu (atom 10 and its equivalents): n₀ = 9.8172, χ₀ = -0.0398 eV⁻¹, χ = -0.0282 eV⁻¹, U = 10.325 eV



Occupation-matrix control in r²SCAN+U, polymorph F2, Fe with 6 electrons: 9 of 9 starts converged (the shell has 5 high-spin fillings), and the lowest 9 are listed
start                         above lowest (eV an ion)  gap (eV)  moments (μB)
↑ z2 xz yz x2-y2 xy, ↓ x2-y2  0.0000                    1.99      O |m| 0.22 to 0.27 Fe +3.96,+3.96 Ni +1.72,+1.72 Cu +0.03,+0.03
↑ z2 xz yz x2-y2 xy, ↓ z2     0.0000                    1.99      O |m| 0.22 to 0.27 Fe +3.96,+3.96 Ni +1.72,+1.72 Cu +0.03,+0.03
↑ z2 xz yz x2-y2 xy, ↓ xy     0.9566                    0.00      O |m| 0.04 to 0.13 Fe +3.01,+3.01 Ni +1.68,+1.68 Cu -0.03,-0.03
↑ z2 xz yz x2-y2 xy, ↓ xz     0.9608                    0.00      Fe +2.99,+2.99 Ni +1.68,+1.68 Cu -0.02,-0.02
↑ z2 xz yz x2-y2 xy, ↓ yz     0.9609                    0.00      Fe +2.99,+2.99 Ni +1.68,+1.68 Cu -0.02,-0.02
↑ xz yz x2-y2 xy, ↓ xz xy     1.6442                    1.33      Fe +1.04,+1.04 Ni +1.70,+1.70 Cu -0.00,-0.00
↑ xz yz x2-y2 xy, ↓ yz xy     1.6442                    1.33      Fe +1.04,+1.04 Ni +1.70,+1.70 Cu -0.00,-0.00
↑ xz x2-y2 xy, ↓ xz x2-y2 xy  1.6497                    1.77      Fe -0.88,-0.88 Ni +1.70,+1.70 Cu +0.01,+0.01
↑ xz yz xy, ↓ xz yz xy        2.5515                    0.00      Fe -0.62,-0.62 Ni +1.68,+1.68 Cu -0.03,-0.03

Occupation-matrix control in r²SCAN+U, polymorph F2, Ni with 8 electrons: 12 of 12 starts converged (the shell has 10 high-spin fillings), and the lowest 10 are listed
start                               above lowest (eV an ion)  gap (eV)  moments (μB)
↑ z2 xz yz x2-y2 xy, ↓ xz yz xy     0.0000                    1.98      O |m| 0.22 to 0.27 Fe +3.96,+3.96 Ni +1.72,+1.72 Cu +0.03,+0.03
↑ z2 xz yz x2-y2 xy, ↓ xz yz x2-y2  0.9456                    1.57      O |m| 0.19 to 0.25 Fe +3.94,+3.94 Ni +1.76,+1.76 Cu +0.02,+0.02
↑ z2 xz yz x2-y2 xy, ↓ z2 xz xy     0.9614                    1.79      O |m| 0.20 to 0.25 Fe +3.95,+3.95 Ni +1.76,+1.76 Cu +0.02,+0.02
↑ z2 xz yz x2-y2 xy, ↓ z2 yz xy     0.9614                    1.79      O |m| 0.20 to 0.25 Fe +3.95,+3.95 Ni +1.76,+1.76 Cu +0.02,+0.02
↑ z2 xz yz x2-y2 xy, ↓ xz x2-y2 xy  0.9614                    1.79      O |m| 0.20 to 0.25 Fe +3.95,+3.95 Ni +1.76,+1.76 Cu +0.02,+0.02
↑ z2 xz yz x2-y2 xy, ↓ yz x2-y2 xy  0.9614                    1.79      O |m| 0.20 to 0.25 Fe +3.95,+3.95 Ni +1.76,+1.76 Cu +0.02,+0.02
↑ z2 xz yz xy, ↓ z2 xz yz xy        1.9173                    1.45      O |m| 0.12 to 0.24 Fe +3.94,+3.94 Ni +0.05,+0.05 Cu +0.02,+0.02
↑ z2 xz yz x2-y2 xy, ↓ z2 xz x2-y2  2.5184                    1.44      O |m| 0.18 to 0.23 Fe +3.93,+3.93 Ni +1.81,+1.81 Cu +0.02,+0.02
↑ z2 xz yz x2-y2 xy, ↓ z2 yz x2-y2  2.5184                    1.44      O |m| 0.18 to 0.23 Fe +3.93,+3.93 Ni +1.81,+1.81 Cu +0.02,+0.02
↑ z2 xz yz x2-y2 xy, ↓ z2 xz yz     2.5705                    0.44      O |m| 0.26 to 0.29 Fe +3.92,+3.92 Ni +1.69,+1.69 Cu +0.03,+0.03

Occupation-matrix control in r²SCAN+U, polymorph F2, Cu with 10 electrons: 1 of 1 starts converged (the shell has 1 high-spin filling), and the lowest 1 are listed
start                                     above lowest (eV an ion)  gap (eV)  moments (μB)
↑ z2 xz yz x2-y2 xy, ↓ z2 xz yz x2-y2 xy  0.0000                    1.99      O |m| 0.22 to 0.27 Fe +3.96,+3.96 Ni +1.72,+1.72 Cu +0.03,+0.03

U-ramping in r²SCAN+U, polymorph F2
share of U  E (eV)        gap (eV)
0           -37334.63783  0.365
0.1         -37333.86475  0.519
0.2         -37333.12523  0.663
0.4         -37331.73865  0.992
0.6         -37330.46349  1.359
0.8         -37329.28706  1.679
1           -37328.19824  1.985

The routes to the ground state at that U, polymorph F2. Each is named for its start, which the run is free to leave. The fillings tried have the nominal charge's count of electrons, or one within an electron of it. Where none of them beat the state that the search began with, an element's lowest filling is that state's
route                          E (eV)        gap (eV)  moments (μB)
lowest of all                  -37328.41259  2.284     O +0.18,+0.18,+0.11,+0.11,+0.07,+0.07 Fe +3.94,+3.94 Ni -1.68,-1.68 Cu +0.02,+0.02
each element's lowest filling  -37328.19824  1.985     O +0.26,+0.26,+0.27,+0.27,+0.22,+0.22 Fe +3.96,+3.96 Ni +1.72,+1.72 Cu +0.03,+0.03
Our code's search              -37328.41259  2.284     O +0.18,+0.18,+0.11,+0.11,+0.07,+0.07 Fe +3.94,+3.94 Ni -1.68,-1.68 Cu +0.02,+0.02
U-ramping                      -37328.19824  1.985     O +0.26,+0.26,+0.27,+0.27,+0.22,+0.22 Fe +3.96,+3.96 Ni +1.72,+1.72 Cu +0.03,+0.03

The state that goes on, after relaxation of the cell and atoms in r²SCAN+U+D4, polymorph F2
state      atoms  volume (Å³ an atom)  space group  E (eV)        gap (eV)  moments (μB)
filling 1  12     10.824               P2_1/m       -37329.84871  2.122     O +0.26,+0.26,+0.27,+0.27,+0.22,+0.22 Fe +3.97,+3.97 Ni +1.73,+1.73 Cu +0.02,+0.02

The primitive cell to which the supercells and wavevectors below refer, and its spins, polymorph F2
a =  -0.0001  -3.0208   0.0000  (Å; length 3.021)
b =  -5.2263  -0.0002  -0.0054  (Å; length 5.226)
c =   1.7315   0.0001  -8.2257  (Å; length 8.406)
element  fractional position   moment (μB)
Fe       0.2491 0.9668 0.6626  +3.97
Fe       0.7486 0.0307 0.3376  +3.97
Ni       0.2488 0.5312 0.3484  +1.73
Ni       0.7489 0.4663 0.6517  +1.73

Collinear spin orders in r²SCAN+U, polymorph F2: the lowest 14 of 44, each against parallel spins in its own supercell (rows of the matrix on the primitive cell)
supercell    spins         above parallel (meV a primitive cell)  gap (eV)
100/010/002  uudddduu      -216.293                               2.41
110/020/001  uuuudddd      -213.830                               2.64
100/010/001  uudd          -212.992                               2.44
101/011/002  uuuudddd      -211.939                               2.77
100/010/001  uddu          -182.883                               2.48
101/011/003  uuddduduudud  -180.668                               2.59
100/010/002  udduduud      -177.372                               2.34
110/020/001  uuuuddud      -166.610                               2.57
200/010/001  uuuudddd      -162.108                               2.84
101/011/003  uuuudududddd  -160.233                               2.68
101/010/003  uudddudduddd  -157.295                               2.66
101/011/003  uuuuududdddd  -150.938                               2.65
100/020/001  uudddduu      -148.221                               2.44
100/011/002  uudddduu      -148.022                               2.53

The order that is called the lowest from here on, polymorph F2
uudddduu in 100/010/002

Heisenberg fit, E = −Σ J s·s′ over pairs of unit spins within 7.0 Å, polymorph F2: 44 orders, rms energy 130.667 meV, rms miss of an order that is left out 4.969 meV
pair   distance (Å)  pairs a cell  J (meV)         error (meV)
Fe–Fe  3.02–3.02     2             -3.171          0.687
Fe–Fe  3.20–3.20     2             3.205           0.683
Fe–Fe  5.23–5.23     2             0.014           0.521
Fe–Fe  5.31–5.34     4             -0.589          0.489
Fe–Fe  5.81–5.81     2             -0.607          0.421
Fe–Fe  6.04–6.04     6             -1.212          0.257
Fe–Fe  6.81–6.85     4             not determined
Fe–Ni  3.01–3.03     8             -1.478          0.266
Fe–Ni  3.11–3.11     2             2.171           0.567
Fe–Ni  4.34–4.34     6             -16.352         0.227
Fe–Ni  5.22–5.24     8             -0.016          0.228
Fe–Ni  5.29–5.29     4             -0.078          0.256
Fe–Ni  5.91–5.91     2             -0.263          0.417
Fe–Ni  6.62–6.64     6             -0.019          0.191
Fe–Ni  6.80–6.80     4             not determined
Ni–Ni  3.02–3.04     4             1.086           0.532
Ni–Ni  5.23–5.25     6             -0.108          0.387
Ni–Ni  5.99–6.04     6             -0.414          0.239
Ni–Ni  6.04–6.04     2             not determined
Ni–Ni  6.75–6.77     4             not determined

Our DFT code, HSE06, polymorph F2, the lowest order, run in supercell 100/010/002
Crystal: 24 atoms, lattice volume = 259.783 Å³
Magnetization: 0.0000 μB (142.0000 up, 142.0000 down)
Absolute magnetization: 25.9795 μB (∫|ρ↑−ρ↓|, with the PAW one-centre terms)
E sigma→0 (E₀):  -74571.806306 eV

Our DFT code, HSE06, polymorph F2, a rival (uudd in 100/010/001), run in supercell 100/010/002
Crystal: 24 atoms, lattice volume = 259.783 Å³
Magnetization: 12.0000 μB (148.0000 up, 136.0000 down)
Absolute magnetization: 26.0588 μB (∫|ρ↑−ρ↓|, with the PAW one-centre terms)
E sigma→0 (E₀):  -74571.799756 eV

That rival above the lowest order, polymorph F2. It is the closest among the orders that fit one supercell with the lowest, kept their moments before the hybrid and differ from it in the fitted pairs' alignments. The hybrid's difference is rounded to a hundredth of a meV
functional  meV a primitive cell
r²SCAN+U    3.301
HSE06       3.280
other orders that lie below that rival in r²SCAN+U and weren't run in HSE06: 1, the nearest within 2.463 meV of the lowest

Classical Monte Carlo on the fitted couplings, without anisotropy, polymorph F2. Those that aren't determined keep the damped fit's own values. The order parameter m is the root of the spins' share in their strongest wavevector, and the other columns are the largest cell's. χ is from the net moment's mean square with nothing subtracted, so in a cell with a net moment it grows with the cell
T (K)  m, 256 spins  m, 1152 spins  m, 3840 spins  C (k_B a spin)  χ (μB/T a spin)  net moment / saturation  wavevector
30     0.867         0.873          0.873          1.19            0.036            0.011                    0 0 0.5
39.8   0.831         0.828          0.830          0.99            0.0334           0.012                    0 0 0.5
50     0.780         0.780          0.782          1.30            0.037            0.015                    0 0 0.5
65.3   0.697         0.703          0.697          1.19            0.0324           0.016                    0 0 0.5
80.8   0.584         0.587          0.590          1.29            0.0359           0.018                    0 0 0.5
107    0.369         0.242          0.158          1.47            0.0307           0.020                    0 0 0.333
142    0.276         0.163          0.099          0.66            0.0128           0.015                    0.5 0.5 0.167
176    0.249         0.140          0.085          0.52            0.00866          0.014                    0.5 0.5 0.167
234    0.237         0.127          0.075          0.29            0.00585          0.013                    0.5 0.4 0

Peaks in that Monte Carlo, polymorph F2
spins  peak of m's variance (K)  maximum of smoothed C (K)  its height (k_B a spin)
256    87.53                     86.7                       1.50
1152   93.95                     93.1                       1.83
3840   98.89                     99.9                       1.91
peak of m's variance for 8 sets of couplings drawn from the fit's errors, each cooled through half as many temperatures, 256 spins (K): 98.79, 99.47, 98.12, 109.9, 54.56, 80.02, 20.76, 55.28
their standard deviation (K): 30.83
m at the lowest temperature (2 K), from the smallest cell to the largest: 0.991, 0.992, 0.992
the largest cell's strongest wavevector at the 45 temperatures below the peak: 0 0 0.5 at 45
its highest m there: 0.992

The lowest order after its own relaxation in r²SCAN+U+D4, polymorph F2. A supercell has its own k-mesh, so this energy doesn't compare with the primitive cell's
state         atoms  volume (Å³ an atom)  space group  E (eV)        gap (eV)  moments (μB)
lowest order  24     10.778               P2_1/m       -74660.14356  2.434     O |m| 0.06 to 0.18 Fe +3.94,+3.94,-3.94,-3.94 Ni -1.69,-1.69,+1.69,+1.69 Cu -0.00,-0.00,+0.00,+0.00


Our DFT code, the lowest of the runs with spin–orbit coupling, polymorph F2. Fully relativistic potentials give this energy a zero of its own.
  R²SCAN+U gives a shell that isn't half full too little orbital moment, in an f shell by several times, so its orbital and total
  moments here are unreliable
Magnetization: |M| = 0.0000 μB,  M = (+0.0000, -0.0000, -0.0000) μB
E sigma→0 (E₀):  -74638.978085 eV
--- Hubbard shell moments (per corrected site; Tr N in electrons; μ in μ_B) ---
  shell 0 (Fe): Tr N=5.7375  μ_S=(-1.5558, -0.0088, -3.9165)  μ_L=(-0.0054, -0.0000, -0.0135)  μ=(-1.5613, -0.0089, -3.9300)
  shell 1 (Fe): Tr N=5.7375  μ_S=(-1.5558, -0.0088, -3.9165)  μ_L=(-0.0054, -0.0000, -0.0135)  μ=(-1.5613, -0.0089, -3.9300)
  shell 2 (Ni): Tr N=8.2286  μ_S=(+0.6375, +0.0036, +1.6048)  μ_L=(+0.0309, +0.0002, +0.0811)  μ=(+0.6683, +0.0038, +1.6859)
  shell 3 (Ni): Tr N=8.2286  μ_S=(+0.6375, +0.0036, +1.6048)  μ_L=(+0.0309, +0.0002, +0.0811)  μ=(+0.6683, +0.0038, +1.6859)
  shell 4 (Cu): Tr N=9.8412  μ_S=(+0.0004, +0.0000, +0.0010)  μ_L=(+0.0000, -0.0000, +0.0000)  μ=(+0.0005, +0.0000, +0.0010)
  (the other shells' lines are left out)



Our DFT code, high-frequency dielectric tensor by linear response in HSE06, polymorph F2, and the hybrid's share of exact exchange
  5.895    0.000   -0.060
  0.000    5.731   -0.000
 -0.060   -0.000    5.116
3 / trace = 3 / 16.742 = 0.179
Our DFT code warned that the k-mesh looks too coarse for this response.

On the structure relaxed in r2SCAN+EpsX+D4, polymorph F2 (24 atoms, P2_1/m, 10.496 Å³ an atom). The gaps are between the points of a coarse k-mesh, and so are upper limits
method and order                E (eV)        gap (eV)  net moment (μB)  moments (μB)
r2SCAN+EpsX+D4, lowest order    -74655.38732  2.27      0.0              O |m| 0.06 to 0.18 Fe +3.94,+3.94,-3.94,-3.94 Ni -1.67,-1.67,+1.67,+1.67 Cu -0.00,-0.00,+0.00,+0.00
r2SCAN+EpsX+D4, parallel spins  -74654.94348  2.124     28.0             O |m| 0.24 to 0.30 Fe +3.96,+3.96,+3.96,+3.96 Ni +1.71,+1.71,+1.71,+1.71 Cu +0.05,+0.05,+0.05,+0.05
HSE06+D4, lowest order          -74578.74578  1.897     0.0              O |m| 0.05 to 0.17 Fe +3.91,+3.91,-3.91,-3.91 Ni -1.65,-1.65,+1.65,+1.65 Cu -0.00,-0.00,+0.00,+0.00

The lowest order's own cell after that relaxation, and its moments over 0.3 μB, polymorph F2
a =  -0.0000  -2.9978  -0.0000  (Å; length 2.998)
b =  -5.2218  -0.0000  -0.0001  (Å; length 5.222)
c =  -1.7457  -0.0000 -16.0925  (Å; length 16.187)
element  fractional position   moment (μB)
Fe       0.2489 0.6339 0.3326  +3.94
Fe       0.7489 0.8636 0.1675  +3.94
Ni       0.2489 0.3596 0.1734  -1.67
Ni       0.7489 0.1379 0.3267  -1.67
Fe       0.2489 0.1339 0.8326  -3.94
Fe       0.7489 0.3636 0.6675  -3.94
Ni       0.2489 0.8596 0.6734  +1.67
Ni       0.7489 0.6379 0.8267  +1.67

Starting structure, polymorph F3 (state F3-1), as r²SCAN+rVV10 relaxed it
atoms  volume (Å³ an atom)
54     10.488

Our DFT code, linear response in r²SCAN+U, polymorph F3, in a first state, with U in = Cu 4.0 eV, Fe 4.0 eV, Ni 4.0 eV, cell repeated 1×1×1
Crystal: 54 atoms, lattice volume = 566.338 Å³
Fe (atom 27 and its equivalents): n₀ = 5.7470, χ₀ = -0.2008 eV⁻¹, χ = -0.1093 eV⁻¹, U = 4.142 eV
Fe (atom 28 and its equivalents): n₀ = 5.7342, χ₀ = -0.1952 eV⁻¹, χ = -0.1076 eV⁻¹, U = 4.141 eV
Fe (atom 29 and its equivalents): n₀ = 5.7470, χ₀ = -0.2007 eV⁻¹, χ = -0.1093 eV⁻¹, U = 4.142 eV
Fe (atom 30 and its equivalents): n₀ = 5.7343, χ₀ = -0.1952 eV⁻¹, χ = -0.1076 eV⁻¹, U = 4.141 eV
Fe (atom 31 and its equivalents): n₀ = 5.7342, χ₀ = -0.1953 eV⁻¹, χ = -0.1077 eV⁻¹, U = 4.141 eV
Fe (atom 32 and its equivalents): n₀ = 5.7529, χ₀ = -0.2019 eV⁻¹, χ = -0.1098 eV⁻¹, U = 4.132 eV
Fe (atom 33 and its equivalents): n₀ = 5.7638, χ₀ = -0.2085 eV⁻¹, χ = -0.1116 eV⁻¹, U = 4.143 eV
Fe (atom 34 and its equivalents): n₀ = 5.7540, χ₀ = -0.2014 eV⁻¹, χ = -0.1097 eV⁻¹, U = 4.128 eV
Fe (atom 35 and its equivalents): n₀ = 5.7342, χ₀ = -0.1951 eV⁻¹, χ = -0.1076 eV⁻¹, U = 4.140 eV
Ni (atom 36 and its equivalents): n₀ = 8.2413, χ₀ = -0.0752 eV⁻¹, χ = -0.0550 eV⁻¹, U = 4.861 eV
Ni (atom 37 and its equivalents): n₀ = 8.2402, χ₀ = -0.0682 eV⁻¹, χ = -0.0517 eV⁻¹, U = 4.658 eV
Ni (atom 38 and its equivalents): n₀ = 8.2437, χ₀ = -0.0683 eV⁻¹, χ = -0.0518 eV⁻¹, U = 4.645 eV
Ni (atom 39 and its equivalents): n₀ = 8.2405, χ₀ = -0.0683 eV⁻¹, χ = -0.0518 eV⁻¹, U = 4.657 eV
Ni (atom 40 and its equivalents): n₀ = 8.2413, χ₀ = -0.0752 eV⁻¹, χ = -0.0550 eV⁻¹, U = 4.861 eV
Ni (atom 41 and its equivalents): n₀ = 8.2402, χ₀ = -0.0682 eV⁻¹, χ = -0.0517 eV⁻¹, U = 4.658 eV
Ni (atom 42 and its equivalents): n₀ = 8.2476, χ₀ = -0.0740 eV⁻¹, χ = -0.0545 eV⁻¹, U = 4.833 eV
Ni (atom 43 and its equivalents): n₀ = 8.2439, χ₀ = -0.0683 eV⁻¹, χ = -0.0518 eV⁻¹, U = 4.648 eV
Ni (atom 44 and its equivalents): n₀ = 8.2405, χ₀ = -0.0683 eV⁻¹, χ = -0.0518 eV⁻¹, U = 4.657 eV
Cu (atom 45 and its equivalents): n₀ = 9.7221, χ₀ = -0.0782 eV⁻¹, χ = -0.0469 eV⁻¹, U = 8.420 eV
Cu (atom 46 and its equivalents): n₀ = 9.7228, χ₀ = -0.0779 eV⁻¹, χ = -0.0468 eV⁻¹, U = 8.430 eV
Cu (atom 47 and its equivalents): n₀ = 9.7215, χ₀ = -0.0783 eV⁻¹, χ = -0.0470 eV⁻¹, U = 8.418 eV
Cu (atom 48 and its equivalents): n₀ = 9.7196, χ₀ = -0.0788 eV⁻¹, χ = -0.0472 eV⁻¹, U = 8.423 eV
Cu (atom 49 and its equivalents): n₀ = 9.7208, χ₀ = -0.0784 eV⁻¹, χ = -0.0470 eV⁻¹, U = 8.430 eV
Cu (atom 50 and its equivalents): n₀ = 9.7218, χ₀ = -0.0782 eV⁻¹, χ = -0.0469 eV⁻¹, U = 8.419 eV
Cu (atom 51 and its equivalents): n₀ = 9.7221, χ₀ = -0.0782 eV⁻¹, χ = -0.0469 eV⁻¹, U = 8.421 eV
Cu (atom 52 and its equivalents): n₀ = 9.7206, χ₀ = -0.0784 eV⁻¹, χ = -0.0470 eV⁻¹, U = 8.430 eV
Cu (atom 53 and its equivalents): n₀ = 9.7219, χ₀ = -0.0782 eV⁻¹, χ = -0.0470 eV⁻¹, U = 8.421 eV

Our DFT code, linear response in r²SCAN+U, polymorph F3, in the lowest state of an earlier search, with U in = Cu 8.42 eV, Fe 4.14 eV, Ni 4.72 eV, cell repeated 1×1×1
Crystal: 54 atoms, lattice volume = 566.338 Å³
Fe (atom 27 and its equivalents): n₀ = 5.7344, χ₀ = -0.1847 eV⁻¹, χ = -0.1066 eV⁻¹, U = 3.958 eV
Fe (atom 28 and its equivalents): n₀ = 5.7221, χ₀ = -0.1822 eV⁻¹, χ = -0.1052 eV⁻¹, U = 4.011 eV
Fe (atom 29 and its equivalents): n₀ = 5.7345, χ₀ = -0.1846 eV⁻¹, χ = -0.1066 eV⁻¹, U = 3.958 eV
Fe (atom 30 and its equivalents): n₀ = 5.7222, χ₀ = -0.1822 eV⁻¹, χ = -0.1052 eV⁻¹, U = 4.011 eV
Fe (atom 31 and its equivalents): n₀ = 5.7222, χ₀ = -0.1824 eV⁻¹, χ = -0.1052 eV⁻¹, U = 4.011 eV
Fe (atom 32 and its equivalents): n₀ = 5.7415, χ₀ = -0.1913 eV⁻¹, χ = -0.1078 eV⁻¹, U = 4.034 eV
Fe (atom 33 and its equivalents): n₀ = 5.7520, χ₀ = -0.1974 eV⁻¹, χ = -0.1096 eV⁻¹, U = 4.046 eV
Fe (atom 34 and its equivalents): n₀ = 5.7425, χ₀ = -0.1909 eV⁻¹, χ = -0.1077 eV⁻¹, U = 4.030 eV
Fe (atom 35 and its equivalents): n₀ = 5.7221, χ₀ = -0.1823 eV⁻¹, χ = -0.1052 eV⁻¹, U = 4.010 eV
Ni (atom 36 and its equivalents): n₀ = 8.2268, χ₀ = -0.0671 eV⁻¹, χ = -0.0508 eV⁻¹, U = 4.787 eV
Ni (atom 37 and its equivalents): n₀ = 8.2254, χ₀ = -0.0612 eV⁻¹, χ = -0.0478 eV⁻¹, U = 4.576 eV
Ni (atom 38 and its equivalents): n₀ = 8.2290, χ₀ = -0.0614 eV⁻¹, χ = -0.0479 eV⁻¹, U = 4.566 eV
Ni (atom 39 and its equivalents): n₀ = 8.2256, χ₀ = -0.0614 eV⁻¹, χ = -0.0479 eV⁻¹, U = 4.573 eV
Ni (atom 40 and its equivalents): n₀ = 8.2268, χ₀ = -0.0672 eV⁻¹, χ = -0.0508 eV⁻¹, U = 4.786 eV
Ni (atom 41 and its equivalents): n₀ = 8.2254, χ₀ = -0.0612 eV⁻¹, χ = -0.0478 eV⁻¹, U = 4.576 eV
Ni (atom 42 and its equivalents): n₀ = 8.2334, χ₀ = -0.0665 eV⁻¹, χ = -0.0505 eV⁻¹, U = 4.747 eV
Ni (atom 43 and its equivalents): n₀ = 8.2293, χ₀ = -0.0614 eV⁻¹, χ = -0.0479 eV⁻¹, U = 4.569 eV
Ni (atom 44 and its equivalents): n₀ = 8.2256, χ₀ = -0.0613 eV⁻¹, χ = -0.0479 eV⁻¹, U = 4.574 eV
Cu (atom 45 and its equivalents): n₀ = 9.7984, χ₀ = -0.0467 eV⁻¹, χ = -0.0320 eV⁻¹, U = 9.796 eV
Cu (atom 46 and its equivalents): n₀ = 9.7989, χ₀ = -0.0466 eV⁻¹, χ = -0.0319 eV⁻¹, U = 9.810 eV
Cu (atom 47 and its equivalents): n₀ = 9.7979, χ₀ = -0.0468 eV⁻¹, χ = -0.0320 eV⁻¹, U = 9.791 eV
Cu (atom 48 and its equivalents): n₀ = 9.7962, χ₀ = -0.0472 eV⁻¹, χ = -0.0322 eV⁻¹, U = 9.787 eV
Cu (atom 49 and its equivalents): n₀ = 9.7972, χ₀ = -0.0469 eV⁻¹, χ = -0.0321 eV⁻¹, U = 9.801 eV
Cu (atom 50 and its equivalents): n₀ = 9.7980, χ₀ = -0.0468 eV⁻¹, χ = -0.0320 eV⁻¹, U = 9.792 eV
Cu (atom 51 and its equivalents): n₀ = 9.7984, χ₀ = -0.0467 eV⁻¹, χ = -0.0320 eV⁻¹, U = 9.796 eV
Cu (atom 52 and its equivalents): n₀ = 9.7970, χ₀ = -0.0470 eV⁻¹, χ = -0.0321 eV⁻¹, U = 9.800 eV
Cu (atom 53 and its equivalents): n₀ = 9.7982, χ₀ = -0.0468 eV⁻¹, χ = -0.0320 eV⁻¹, U = 9.796 eV

Our DFT code, linear response in r²SCAN+U, polymorph F3, in the lowest state of the search below, with U in = Cu 9.8 eV, Fe 4.01 eV, Ni 4.64 eV, cell repeated 1×1×1
Crystal: 54 atoms, lattice volume = 566.338 Å³
Fe (atom 27 and its equivalents): n₀ = 5.7371, χ₀ = -0.1875 eV⁻¹, χ = -0.1070 eV⁻¹, U = 4.007 eV
Fe (atom 28 and its equivalents): n₀ = 5.7247, χ₀ = -0.1819 eV⁻¹, χ = -0.1052 eV⁻¹, U = 3.998 eV
Fe (atom 29 and its equivalents): n₀ = 5.7372, χ₀ = -0.1874 eV⁻¹, χ = -0.1069 eV⁻¹, U = 4.007 eV
Fe (atom 30 and its equivalents): n₀ = 5.7247, χ₀ = -0.1819 eV⁻¹, χ = -0.1052 eV⁻¹, U = 3.998 eV
Fe (atom 31 and its equivalents): n₀ = 5.7247, χ₀ = -0.1820 eV⁻¹, χ = -0.1052 eV⁻¹, U = 3.998 eV
Fe (atom 32 and its equivalents): n₀ = 5.7443, χ₀ = -0.1944 eV⁻¹, χ = -0.1082 eV⁻¹, U = 4.085 eV
Fe (atom 33 and its equivalents): n₀ = 5.7548, χ₀ = -0.2006 eV⁻¹, χ = -0.1100 eV⁻¹, U = 4.095 eV
Fe (atom 34 and its equivalents): n₀ = 5.7452, χ₀ = -0.1940 eV⁻¹, χ = -0.1081 eV⁻¹, U = 4.081 eV
Fe (atom 35 and its equivalents): n₀ = 5.7247, χ₀ = -0.1819 eV⁻¹, χ = -0.1052 eV⁻¹, U = 3.997 eV
Ni (atom 36 and its equivalents): n₀ = 8.2277, χ₀ = -0.0678 eV⁻¹, χ = -0.0511 eV⁻¹, U = 4.799 eV
Ni (atom 37 and its equivalents): n₀ = 8.2265, χ₀ = -0.0617 eV⁻¹, χ = -0.0481 eV⁻¹, U = 4.584 eV
Ni (atom 38 and its equivalents): n₀ = 8.2300, χ₀ = -0.0618 eV⁻¹, χ = -0.0482 eV⁻¹, U = 4.575 eV
Ni (atom 39 and its equivalents): n₀ = 8.2267, χ₀ = -0.0618 eV⁻¹, χ = -0.0482 eV⁻¹, U = 4.581 eV
Ni (atom 40 and its equivalents): n₀ = 8.2277, χ₀ = -0.0678 eV⁻¹, χ = -0.0511 eV⁻¹, U = 4.799 eV
Ni (atom 41 and its equivalents): n₀ = 8.2265, χ₀ = -0.0617 eV⁻¹, χ = -0.0481 eV⁻¹, U = 4.584 eV
Ni (atom 42 and its equivalents): n₀ = 8.2344, χ₀ = -0.0671 eV⁻¹, χ = -0.0508 eV⁻¹, U = 4.759 eV
Ni (atom 43 and its equivalents): n₀ = 8.2303, χ₀ = -0.0618 eV⁻¹, χ = -0.0482 eV⁻¹, U = 4.578 eV
Ni (atom 44 and its equivalents): n₀ = 8.2267, χ₀ = -0.0618 eV⁻¹, χ = -0.0481 eV⁻¹, U = 4.582 eV
Cu (atom 45 and its equivalents): n₀ = 9.8176, χ₀ = -0.0398 eV⁻¹, χ = -0.0282 eV⁻¹, U = 10.282 eV
Cu (atom 46 and its equivalents): n₀ = 9.8181, χ₀ = -0.0397 eV⁻¹, χ = -0.0281 eV⁻¹, U = 10.297 eV
Cu (atom 47 and its equivalents): n₀ = 9.8171, χ₀ = -0.0399 eV⁻¹, χ = -0.0282 eV⁻¹, U = 10.277 eV
Cu (atom 48 and its equivalents): n₀ = 9.8155, χ₀ = -0.0403 eV⁻¹, χ = -0.0284 eV⁻¹, U = 10.269 eV
Cu (atom 49 and its equivalents): n₀ = 9.8164, χ₀ = -0.0400 eV⁻¹, χ = -0.0283 eV⁻¹, U = 10.285 eV
Cu (atom 50 and its equivalents): n₀ = 9.8172, χ₀ = -0.0399 eV⁻¹, χ = -0.0282 eV⁻¹, U = 10.278 eV
Cu (atom 51 and its equivalents): n₀ = 9.8176, χ₀ = -0.0398 eV⁻¹, χ = -0.0282 eV⁻¹, U = 10.284 eV
Cu (atom 52 and its equivalents): n₀ = 9.8163, χ₀ = -0.0401 eV⁻¹, χ = -0.0283 eV⁻¹, U = 10.283 eV
Cu (atom 53 and its equivalents): n₀ = 9.8174, χ₀ = -0.0399 eV⁻¹, χ = -0.0282 eV⁻¹, U = 10.283 eV



Occupation-matrix control in r²SCAN+U, polymorph F3, Fe with 6 electrons: 9 of 9 starts converged (the shell has 5 high-spin fillings), and the lowest 9 are listed
start                         above lowest (eV an ion)  gap (eV)  moments (μB)
↑ z2 xz yz x2-y2 xy, ↓ z2     0.0000                    1.97      O |m| 0.22 to 0.28 Fe |m| 3.92 to 4.00 Ni |m| 1.72 to 1.73 Cu |m| 0.03 to 0.03
↑ z2 xz yz x2-y2 xy, ↓ x2-y2  0.0000                    1.97      O |m| 0.22 to 0.28 Fe |m| 3.92 to 4.00 Ni |m| 1.72 to 1.73 Cu |m| 0.03 to 0.03
↑ z2 xz yz x2-y2 xy, ↓ xy     0.9482                    0.00      O |m| 0.01 to 0.15 Fe |m| 2.97 to 3.02 Ni |m| 1.67 to 1.71 Cu |m| 0.01 to 0.03
↑ z2 xz yz x2-y2 xy, ↓ yz     0.9534                    0.00      O |m| 0.01 to 0.13 Fe |m| 2.96 to 3.04 Ni |m| 1.67 to 1.71 Cu |m| 0.02 to 0.03
↑ z2 xz yz x2-y2 xy, ↓ xz     0.9621                    0.00      O |m| 0.00 to 0.13 Fe |m| 2.96 to 3.03 Ni |m| 1.67 to 1.71 Cu |m| 0.02 to 0.03
↑ z2 xz yz xy, ↓ yz xy        1.3671                    1.75      Fe |m| 0.98 to 1.06 Ni |m| 1.69 to 1.72 Cu |m| 0.00 to 0.00
↑ z2 xz yz xy, ↓ xz yz        1.3929                    1.73      Fe |m| 0.98 to 1.05 Ni |m| 1.69 to 1.72 Cu |m| 0.00 to 0.00
↑ z2 xz yz, ↓ z2 xz yz        1.3972                    1.73      O |m| 0.01 to 0.11 Fe |m| 0.93 to 1.08 Ni |m| 1.70 to 1.72 Cu |m| 0.00 to 0.01
↑ xz yz xy, ↓ xz yz xy        1.4402                    1.65      O |m| 0.07 to 0.13 Fe |m| 0.95 to 0.98 Ni |m| 1.70 to 1.72 Cu |m| 0.01 to 0.01

Occupation-matrix control in r²SCAN+U, polymorph F3, Ni with 8 electrons: 12 of 12 starts converged (the shell has 10 high-spin fillings), and the lowest 10 are listed
start                               above lowest (eV an ion)  gap (eV)  moments (μB)
↑ z2 xz yz x2-y2 xy, ↓ xz yz xy     0.0000                    1.97      O |m| 0.22 to 0.28 Fe |m| 3.92 to 4.00 Ni |m| 1.72 to 1.73 Cu |m| 0.03 to 0.03
↑ z2 xz yz x2-y2 xy, ↓ yz x2-y2 xy  0.0000                    1.97      O |m| 0.22 to 0.28 Fe |m| 3.92 to 4.00 Ni |m| 1.72 to 1.73 Cu |m| 0.03 to 0.03
↑ z2 xz yz x2-y2 xy, ↓ z2 xz yz     0.0000                    1.97      O |m| 0.22 to 0.28 Fe |m| 3.92 to 4.00 Ni |m| 1.72 to 1.73 Cu |m| 0.03 to 0.03
↑ z2 xz yz x2-y2 xy, ↓ z2 xz x2-y2  0.0000                    1.97      O |m| 0.22 to 0.28 Fe |m| 3.92 to 4.00 Ni |m| 1.72 to 1.73 Cu |m| 0.03 to 0.03
↑ z2 xz yz xy, ↓ z2 xz yz xy        0.8821                    1.88      O |m| 0.09 to 0.26 Fe |m| 3.92 to 3.99 Ni |m| 0.01 to 0.03 Cu |m| 0.02 to 0.02
↑ xz yz x2-y2 xy, ↓ xz yz x2-y2 xy  0.8831                    1.84      O |m| 0.09 to 0.26 Fe |m| 3.91 to 3.99 Ni |m| 0.01 to 0.03 Cu |m| 0.02 to 0.02
↑ z2 xz yz x2-y2 xy, ↓ xz yz x2-y2  0.9758                    1.71      O |m| 0.19 to 0.27 Fe |m| 3.90 to 3.98 Ni |m| 1.76 to 1.77 Cu |m| 0.02 to 0.03
↑ z2 xz yz x2-y2 xy, ↓ z2 xz xy     0.9867                    1.70      O |m| 0.19 to 0.26 Fe |m| 3.90 to 3.99 Ni |m| 1.76 to 1.76 Cu |m| 0.02 to 0.03
↑ z2 xz yz x2-y2 xy, ↓ xz x2-y2 xy  0.9868                    1.70      O |m| 0.19 to 0.26 Fe |m| 3.90 to 3.99 Ni |m| 1.76 to 1.76 Cu |m| 0.02 to 0.03
↑ z2 xz yz x2-y2 xy, ↓ z2 yz xy     0.9884                    1.73      O |m| 0.18 to 0.27 Fe |m| 3.90 to 3.99 Ni |m| 1.76 to 1.76 Cu |m| 0.02 to 0.03

Occupation-matrix control in r²SCAN+U, polymorph F3, Cu with 10 electrons: 1 of 1 starts converged (the shell has 1 high-spin filling), and the lowest 1 are listed
start                                     above lowest (eV an ion)  gap (eV)  moments (μB)
↑ z2 xz yz x2-y2 xy, ↓ z2 xz yz x2-y2 xy  0.0000                    1.97      O |m| 0.22 to 0.28 Fe |m| 3.92 to 4.00 Ni |m| 1.72 to 1.73 Cu |m| 0.03 to 0.03

U-ramping in r²SCAN+U, polymorph F3
share of U  E (eV)         gap (eV)
0           -168005.6814   0.51
0.1         -168002.12726  0.66
0.2         -167998.73012  0.806
0.4         -167992.36741  1.113
0.6         -167986.52238  1.421
0.8         -167981.13387  1.697
1           -167976.1491   1.965

The routes to the ground state at that U, polymorph F3. Each is named for its start, which the run is free to leave. The fillings tried have the nominal charge's count of electrons, or one within an electron of it. Where none of them beat the state that the search began with, an element's lowest filling is that state's
route                          E (eV)         gap (eV)  moments (μB)
lowest of all                  -167976.68306  2.239     O |m| 0.07 to 0.19 Fe |m| 3.91 to 3.99 Ni |m| 1.68 to 1.70 Cu |m| 0.01 to 0.02
each element's lowest filling  -167976.14911  1.965     O |m| 0.22 to 0.28 Fe |m| 3.92 to 4.00 Ni |m| 1.72 to 1.73 Cu |m| 0.03 to 0.03
Our code's search              -167976.68306  2.239     O |m| 0.07 to 0.19 Fe |m| 3.91 to 3.99 Ni |m| 1.68 to 1.70 Cu |m| 0.01 to 0.02
U-ramping                      -167976.1491   1.965     O |m| 0.22 to 0.28 Fe |m| 3.92 to 4.00 Ni |m| 1.72 to 1.73 Cu |m| 0.03 to 0.03

Unlike fillings after relaxation of the cell and atoms in r²SCAN+U+D4, polymorph F3. The spin orders are calculated on filling 1
state      atoms  volume (Å³ an atom)  space group  E (eV)         gap (eV)  moments (μB)
filling 1  54     10.862               P1           -167983.54366  2.174     O |m| 0.21 to 0.28 Fe |m| 3.94 to 4.01 Ni |m| 1.72 to 1.74 Cu |m| 0.02 to 0.02
filling 2  54     10.825               P1           -167975.55762  2.07      O |m| 0.09 to 0.26 Fe |m| 3.92 to 3.99 Ni |m| 0.02 to 0.03 Cu |m| 0.01 to 0.02
